# The study of self-trapping for F1-4: Cs5NaSb2O8

Its other runs
| Program | Run | Functional | Cutoff or basis | Atoms | k-mesh | Energy (eV) | Levels round the gap (eV) |
| --- | --- | --- | --- | --- | --- | --- | --- |
| VASP | supercell | pbesol | 300 eV | 64 | one point | −328.77763 | 0.975 0.989 4.239 4.691 |
| VASP | supercell | r2scan+rvv10 | 420 eV | 64 | one point | −1006.77374 | 0.584 0.603 4.591 5.084 |
| VASP | neutral supercell distorted for a carrier | pbesol | 300 eV | 64 | one point | −327.96302 | 1.655 2.213 4.206 4.638 |
| VASP | neutral supercell distorted for a carrier | pbesol | 300 eV | 64 | one point | −328.13347 | 1.746 1.921 4.210 4.646 |
| VASP | neutral supercell distorted for a carrier | pbesol | 300 eV | 64 | one point | −328.11657 | 1.774 1.941 4.211 4.639 |
| VASP | neutral supercell distorted for a carrier | pbesol | 300 eV | 64 | one point | −327.87812 | 1.623 2.296 4.209 4.639 |
| VASP | neutral supercell distorted for a carrier | pbesol | 300 eV | 64 | one point | −327.82171 | 1.679 2.281 4.215 4.652 |
| VASP | neutral supercell distorted for a carrier | r2scan+rvv10 | 420 eV | 64 | one point | −1005.98428 | 1.244 1.814 4.565 5.040 |
| VASP | neutral supercell distorted for a carrier | r2scan+rvv10 | 420 eV | 64 | one point | −1005.92981 | 1.206 1.870 4.566 5.039 |
| VASP | supercell | pbesol | 300 eV | 64 | one point | −328.77519 | 0.978 0.992 4.238 4.690 |
| VASP | supercell | pbesol | 300 eV | 64 | one point | −328.77585 | 0.977 0.990 4.238 4.690 |
| VASP | neutral supercell distorted for a carrier | r2scan+rvv10 | 420 eV | 64 | one point | −1005.79712 | 1.255 1.885 4.569 5.054 |
| VASP | supercell | pbesol | 300 eV | 64 | one point | −328.77650 | 0.976 0.990 4.238 4.690 |
